# Searches of neighbouring compositions: HgXe2F6

DFT here is VASP in r²SCAN+rVV10. “The potential” is a learned interatomic potential.

HgXeF8, as DFT relaxed it:
P1; a 4.968, b 10.293, c 10.947, α 89.9, β 89.8, γ 90.0
Hg 0.226 0.363 0.589
Hg 0.727 0.112 0.437
Hg 0.224 0.862 0.589
Hg 0.726 0.613 0.438
Xe 0.224 0.361 0.222
Xe 0.721 0.114 0.804
Xe 0.231 0.865 0.221
Xe 0.725 0.611 0.805
F 0.024 0.206 0.189
F 0.413 0.009 0.730
F 0.037 0.213 0.726
F 0.383 0.479 0.422
F 0.432 0.020 0.188
F 0.916 0.467 0.296
F 0.518 0.055 0.939
F 0.069 0.250 0.421
F 0.926 0.456 0.839
F 0.519 0.269 0.837
F 0.024 0.420 0.087
F 0.540 0.262 0.300
F 0.568 0.224 0.605
F 0.925 0.177 0.937
F 0.881 0.500 0.607
F 0.430 0.299 0.090
F 0.032 0.711 0.186
F 0.410 0.512 0.727
F 0.036 0.715 0.732
F 0.382 0.975 0.419
F 0.426 0.515 0.187
F 0.913 0.962 0.299
F 0.518 0.549 0.938
F 0.072 0.746 0.420
F 0.921 0.960 0.839
F 0.524 0.765 0.840
F 0.027 0.928 0.089
F 0.539 0.759 0.295
F 0.570 0.730 0.606
F 0.925 0.670 0.940
F 0.882 0.996 0.604
F 0.434 0.807 0.086
Hg has 6 F at 2.20–2.37 Å; Xe has 6 F at 1.88–2.06 Å.

The relaxation of HgXeF8 on the coarser k-mesh, printed by the script:
step   energy/eV  volume/Å³  force/(eV/Å)  pressure/GPa  cycles
   1  -417.39838    589.024        1.1461         2.622      10
   2  -417.45591    577.319        1.0945         2.965      11
   3  -417.66417    570.879        0.8394         0.372      12
   4  -417.82432    561.814        0.3051        -0.022      11
   5  -417.80841    556.295        0.4056         0.357      12
   6  -417.85234    563.357         0.277         0.195      12
   7  -417.86293    563.442        0.2846        -0.069      13
   8  -417.88466    559.234        0.1601         0.033      11
   9  -417.86678    556.569        0.3319         0.238      12
  10  -417.89928    560.048         0.069          0.09      12
  11  -417.90036    560.727        0.1355        -0.058      11
  12  -417.90357    559.171        0.1417        -0.028      11
  13  -417.90143    557.184        0.1548         0.131      12
  14  -417.90527    559.405        0.1016        -0.019      12
  15  -417.90778    559.915        0.1434        -0.008      12
  16  -417.91104    559.168         0.043         0.008      12
  17  -417.91086    559.252        0.0565         0.005      12
  18  -417.91225    559.806        0.0326        -0.043      12

VASP's OSZICAR for HgXeF8, on the final 5×3×2 k-mesh:
       N       E                     dE             d eps       ncg     rms          rms(c)
DAV:   1    -0.418128386811E+03   -0.41813E+03   -0.64635E+00  8918   0.187E+01    0.304E+00
DAV:   2    -0.417938342369E+03    0.19004E+00   -0.58225E-01 10256   0.619E+00    0.180E+00
DAV:   3    -0.417925599979E+03    0.12742E-01   -0.12423E-01 10054   0.233E+00    0.916E-01
DAV:   4    -0.417926033340E+03   -0.43336E-03   -0.28630E-02 10592   0.109E+00    0.582E-01
DAV:   5    -0.417925508922E+03    0.52442E-03   -0.52782E-03 10208   0.592E-01    0.257E-01
DAV:   6    -0.417925161049E+03    0.34787E-03   -0.23361E-03  9720   0.405E-01    0.789E-02
DAV:   7    -0.417925097442E+03    0.63607E-04   -0.41089E-04 11648   0.204E-01    0.364E-02
DAV:   8    -0.417925100369E+03   -0.29270E-05   -0.79800E-05  8256   0.535E-02
   1 F= -.41792510E+03 E0= -.41792510E+03  d E =-.276481E-21

HgXe2F10, as DFT relaxed it:
C2/c; a 21.000, b 5.171, c 7.469, α 90.0, β 100.9, γ 90.0
Hg 4e 0.000 0.648 0.750
Xe 8f 0.345 0.259 0.301
F 8f 0.246 0.703 0.177
F 8f 0.057 0.345 0.067
F 8f 0.435 0.329 0.280
F 8f 0.182 0.760 0.465
F 8f 0.371 0.250 0.571
Hg has 2 F at 1.98 Å; Xe has 4 F at 1.96–1.99 Å.

The relaxation of HgXe2F10 on the coarser k-mesh, printed by the script:
step   energy/eV  volume/Å³  force/(eV/Å)  pressure/GPa  cycles
   1  -270.48071    411.946        0.4826         1.892       9
   2  -270.48089    403.758        0.4961           2.3      12
   3   -270.5571    397.751        0.1685         1.008      10
   4   -270.5642    411.563        0.1398        -1.016      10
   5  -270.58575    403.601        0.0647        -0.124      11
   6  -270.56749    397.373        0.1194          0.71      11
   7  -270.59761    401.724        0.0181         0.052      11
   8  -270.60061    401.761        0.0213        -0.017      11
   9  -270.60919    398.569        0.0631        -0.006      11
  10  -270.61504    399.074        0.0541        -0.065      11
  11  -270.61906    398.376        0.1057        -0.159      12
  12  -270.62086    398.226         0.023         0.008      11

VASP's OSZICAR for HgXe2F10, on the final 5×3×3 k-mesh:
       N       E                     dE             d eps       ncg     rms          rms(c)
DAV:   1    -0.270738521116E+03   -0.27074E+03   -0.36035E+00  7982   0.155E+01    0.252E+00
DAV:   2    -0.270629053372E+03    0.10947E+00   -0.39522E-01  9660   0.515E+00    0.114E+00
DAV:   3    -0.270621467774E+03    0.75856E-02   -0.81852E-02  9146   0.149E+00    0.613E-01
DAV:   4    -0.270621539952E+03   -0.72178E-04   -0.17012E-02  9676   0.113E+00    0.266E-01
DAV:   5    -0.270621320591E+03    0.21936E-03   -0.10672E-03  9274   0.243E-01    0.124E-01
DAV:   6    -0.270621344569E+03   -0.23978E-04   -0.34583E-04 10348   0.176E-01    0.447E-02
DAV:   7    -0.270621358862E+03   -0.14294E-04   -0.62707E-05  8036   0.446E-02    0.206E-02
DAV:   8    -0.270621357265E+03    0.15975E-05   -0.74342E-06  4324   0.350E-02
   1 F= -.27062136E+03 E0= -.27062136E+03  d E =-.403896E-37

HgXeF6, as DFT relaxed it:
P-1; a 5.716, b 7.183, c 12.632, α 103.3, β 99.5, γ 90.1
Hg 2i 0.270 0.146 0.551
Hg 2i 0.271 0.648 0.560
Xe 2i 0.807 0.568 0.150
Xe 2i 0.290 0.079 0.161
F 2i 0.480 0.588 0.410
F 2i 0.471 0.083 0.403
F 2i 0.957 0.588 0.405
F 2i 0.332 0.215 0.755
F 2i 0.519 0.544 0.904
F 2i 0.950 0.360 0.055
F 2i 0.123 0.688 0.210
F 2i 0.953 0.090 0.407
F 2i 0.841 0.712 0.740
F 2i 0.034 0.030 0.897
F 2i 0.428 0.873 0.060
F 2i 0.612 0.201 0.223
Hg has 7 F at 2.27–2.67 Å; Xe has 4 F at 1.95–1.99 Å.

The relaxation of HgXeF6 on the coarser k-mesh, printed by the script:
step   energy/eV  volume/Å³  force/(eV/Å)  pressure/GPa  cycles
   1  -388.59521    503.885        0.4705         2.042      11
   2  -388.58264    493.873        0.4844         2.593      11
   3  -388.69211    502.561        0.1872         0.297      11
   4  -388.68229    497.105        0.1553        -0.209      13
   5  -388.71255    500.074        0.0705        -0.041      11
   6  -388.68951    495.286        0.1599        -0.029      11
   7  -388.71815      499.6        0.0557        -0.081      11
   8  -388.71779    497.404        0.0801         0.019      12
   9  -388.71946     497.71        0.0641          0.02      11
  10  -388.71898    496.523        0.0588         0.022      11
  11  -388.72153    497.229        0.0438         0.003      12
  12  -388.72156    498.666         0.057        -0.046      12
  13  -388.72328    497.348        0.0227         0.011      12

VASP's OSZICAR for HgXeF6, on the final 4×4×2 k-mesh:
       N       E                     dE             d eps       ncg     rms          rms(c)
DAV:   1    -0.388823698128E+03   -0.38882E+03   -0.50296E+00  9080   0.157E+01    0.260E+00
DAV:   2    -0.388728686844E+03    0.95011E-01   -0.40761E-01 10768   0.429E+00    0.176E+00
DAV:   3    -0.388722480401E+03    0.62064E-02   -0.88369E-02 10442   0.156E+00    0.897E-01
DAV:   4    -0.388723140525E+03   -0.66012E-03   -0.15211E-02 10824   0.953E-01    0.362E-01
DAV:   5    -0.388722756477E+03    0.38405E-03   -0.10441E-03 12006   0.265E-01    0.129E-01
DAV:   6    -0.388722680397E+03    0.76079E-04   -0.75632E-04 12128   0.247E-01    0.539E-02
DAV:   7    -0.388722679080E+03    0.13172E-05   -0.11648E-04  9272   0.556E-02    0.293E-02
DAV:   8    -0.388722675515E+03    0.35652E-05   -0.15988E-05  5248   0.384E-02
   1 F= -.38872268E+03 E0= -.38872268E+03  d E =-.150480E-24

HgF2, as DFT relaxed it:
Fm-3m; a 5.525, b 5.525, c 5.525, α 90.0, β 90.0, γ 90.0
Hg 4a 0.000 0.000 0.000
F 8c 0.250 0.250 0.750
Hg has 8 F at 2.39 Å.

The relaxation of HgF2 on the coarser k-mesh, printed by the script:
step  energy/eV  volume/Å³  force/(eV/Å)  pressure/GPa  cycles
   1  -59.24038     42.618             0        -1.201       9
   2  -59.24231     42.168             0        -0.058      12

VASP's OSZICAR for HgF2, on the final 7×7×7 k-mesh:
       N       E                     dE             d eps       ncg     rms          rms(c)
DAV:   1    -0.592592261069E+02   -0.59259E+02   -0.41080E-01  1520   0.872E+00    0.152E+00
DAV:   2    -0.592429870395E+02    0.16239E-01   -0.39716E-02  2192   0.360E+00    0.590E-01
DAV:   3    -0.592426134175E+02    0.37362E-03   -0.26537E-03  1984   0.877E-01    0.327E-01
DAV:   4    -0.592425889832E+02    0.24434E-04   -0.51162E-04  2176   0.434E-01    0.112E-01
DAV:   5    -0.592425827319E+02    0.62514E-05   -0.94808E-05  1968   0.238E-01    0.261E-02
DAV:   6    -0.592425824611E+02    0.27076E-06   -0.14763E-05  2192   0.978E-02    0.109E-02
DAV:   7    -0.592425839063E+02   -0.14452E-05   -0.11820E-06  1488   0.177E-02    0.383E-03
DAV:   8    -0.592425850669E+02   -0.11606E-05   -0.41975E-07  1408   0.751E-03    0.628E-04
DAV:   9    -0.592425850975E+02   -0.30630E-07   -0.92723E-08  1200   0.467E-03
   1 F= -.59242585E+02 E0= -.59242585E+02  d E =-.343019-127

XeF6, as DFT relaxed it:
P21; a 8.604, b 4.987, c 9.478, α 90.0, β 90.1, γ 90.0
Xe 2a 0.749 0.084 0.124
Xe 2a 0.250 0.916 0.376
F 2a 0.750 0.771 0.246
F 2a 0.250 0.229 0.254
F 2a 0.750 0.397 0.002
F 2a 0.250 0.603 0.498
F 2a 0.590 0.250 0.240
F 2a 0.410 0.750 0.260
F 2a 0.090 0.751 0.261
F 2a 0.909 0.249 0.240
F 2a 0.591 0.920 0.006
F 2a 0.409 0.079 0.493
F 2a 0.092 0.079 0.493
F 2a 0.908 0.922 0.008
Xe has 6 F at 1.94–1.95 Å.

The relaxation of XeF6 on the coarser k-mesh, printed by the script:
step   energy/eV  volume/Å³  force/(eV/Å)  pressure/GPa  cycles
   1  -180.64924    514.889        0.2443        -2.004       8
   2  -180.71335    504.658        0.2504        -2.045      10
   3  -180.82608    487.392        0.2438        -2.035      11
   4  -180.93561    470.423        0.2238        -1.924      11
   5  -181.04501    452.542        0.1921        -1.699      10
   6  -181.14588    432.999        0.1559        -1.257      10
   7   -181.2024    418.826        0.1272        -0.736      10
   8  -181.23119     406.28        0.0838          -0.1      10
   9  -181.23321    402.772        0.0519         0.286       9
  10  -181.23802    404.702        0.0579         0.172      10
  11  -181.24022    406.697        0.0334        -0.025      11

VASP's OSZICAR for XeF6, on the final 5×3×3 k-mesh:
       N       E                     dE             d eps       ncg     rms          rms(c)
DAV:   1    -0.181410211735E+03   -0.18141E+03   -0.28600E+00  5134   0.154E+01    0.213E+00
DAV:   2    -0.181238758157E+03    0.17145E+00   -0.43041E-01  5880   0.451E+00    0.846E-01
DAV:   3    -0.181243914826E+03   -0.51567E-02   -0.49265E-02  5994   0.102E+00    0.509E-01
DAV:   4    -0.181244332150E+03   -0.41732E-03   -0.79617E-03  6320   0.701E-01    0.107E-01
DAV:   5    -0.181244307556E+03    0.24595E-04   -0.89406E-04  6186   0.204E-01    0.444E-02
DAV:   6    -0.181244320674E+03   -0.13119E-04   -0.66567E-05  4520   0.525E-02    0.185E-02
DAV:   7    -0.181244333473E+03   -0.12799E-04   -0.11762E-05  3000   0.264E-02    0.490E-03
DAV:   8    -0.181244334543E+03   -0.10700E-05   -0.53399E-06  3000   0.224E-02
   1 F= -.18124433E+03 E0= -.18124433E+03  d E =-.100031E-25

XeF4, as DFT relaxed it:
P21/c; a 4.733, b 5.705, c 6.770, α 90.0, β 121.2, γ 90.0
Xe 2a 0.000 0.500 0.500
F 4e 0.426 0.664 0.634
F 4e 0.058 0.021 0.309
Xe has 4 F at 1.97 Å.

The relaxation of XeF4 on the coarser k-mesh, printed by the script:
step  energy/eV  volume/Å³  force/(eV/Å)  pressure/GPa  cycles
   1  -76.43802    170.072        0.2395        -1.824       9
   2  -76.45627    166.691        0.2516        -1.609      10
   3  -76.50477    159.171        0.1824         -0.78      10
   4  -76.51612    153.066        0.1045         0.264      10
   5  -76.52663    155.322        0.0708         0.113      11
   6  -76.52687    158.503        0.0981         0.069      11
   7  -76.53098    157.189        0.0157        -0.048       9
   8  -76.53081    156.421        0.0211        -0.021      10

VASP's OSZICAR for XeF4, on the final 5×4×4 k-mesh:
       N       E                     dE             d eps       ncg     rms          rms(c)
DAV:   1    -0.765749183814E+02   -0.76575E+02   -0.10489E+00  4140   0.131E+01    0.118E+00
DAV:   2    -0.765309857924E+02    0.43933E-01   -0.14955E-01  4992   0.421E+00    0.467E-01
DAV:   3    -0.765311113871E+02   -0.12559E-03   -0.22197E-02  5084   0.863E-01    0.283E-01
DAV:   4    -0.765313175610E+02   -0.20617E-03   -0.36491E-03  5272   0.823E-01    0.882E-02
DAV:   5    -0.765312143799E+02    0.10318E-03   -0.49978E-04  5696   0.256E-01    0.311E-02
DAV:   6    -0.765312454708E+02   -0.31091E-04   -0.66779E-05  4488   0.727E-02    0.970E-03
DAV:   7    -0.765312507462E+02   -0.52754E-05   -0.62013E-06  3432   0.236E-02    0.294E-03
DAV:   8    -0.765312488866E+02    0.18596E-05   -0.97903E-07  2176   0.132E-02
   1 F= -.76531249E+02 E0= -.76531249E+02  d E =-.270583E-18

Hg2F5, as DFT relaxed it:
P-1; a 5.110, b 5.766, c 6.898, α 99.7, β 108.5, γ 90.1
Hg 2i 0.155 0.397 0.749
Hg 2i 0.388 0.090 0.223
F 2i 0.165 0.420 0.177
F 2i 0.018 0.087 0.822
F 2i 0.222 0.673 0.597
F 2i 0.631 0.819 0.428
F 2i 0.555 0.249 0.991
Hg has 6 or 7 F at 2.10–2.51 Å.

The relaxation of Hg2F5 on the coarser k-mesh, printed by the script:
step   energy/eV  volume/Å³  force/(eV/Å)  pressure/GPa  cycles
   1  -242.70239    199.116        0.1785        -0.978      10
   2  -242.75092    195.154        0.1659         -0.41      14
   3  -242.77913    188.923        0.1901         0.245      24
   4  -242.79195     189.65        0.0691          0.02      12
   5  -242.79631     190.77         0.061         0.314      11
   6   -242.8019    190.478        0.0224        -0.115      11
   7  -242.80229    189.595        0.0081         0.101      13

VASP's OSZICAR for Hg2F5, on the final 7×6×5 k-mesh:
       N       E                     dE             d eps       ncg     rms          rms(c)
DAV:   1    -0.242849551246E+03   -0.24285E+03   -0.32532E+00 25442   0.178E+01    0.255E+00
DAV:   2    -0.242829384744E+03    0.20167E-01   -0.16745E-01 31058   0.612E+00    0.185E+00
DAV:   3    -0.242827204221E+03    0.21805E-02   -0.29393E-02 28430   0.252E+00    0.111E+00
DAV:   4    -0.242827739390E+03   -0.53517E-03   -0.11141E-02 29544   0.111E+00    0.325E-01
DAV:   5    -0.242827492975E+03    0.24642E-03   -0.25208E-03 28442   0.603E-01    0.270E-01
DAV:   6    -0.242827486871E+03    0.61038E-05   -0.33452E-04 29056   0.253E-01    0.998E-02
DAV:   7    -0.242827470654E+03    0.16217E-04   -0.14904E-04 28826   0.140E-01    0.300E-02
DAV:   8    -0.242827483862E+03   -0.13207E-04   -0.68109E-06 13952   0.407E-02    0.172E-02
DAV:   9    -0.242827485598E+03   -0.17362E-05   -0.22101E-06 12298   0.222E-02
   1 F= -.24282749E+03 E0= -.24280363E+03  d E =-.477112E-01

HgF, as DFT relaxed it:
I4/mmm; a 3.597, b 3.597, c 11.018, α 90.0, β 90.0, γ 90.0
Hg 4e 0.000 0.000 0.885
F 4e 0.000 0.000 0.690
Hg has 1 F at 2.16 Å.

The relaxation of HgF on the coarser k-mesh, printed by the script:
step   energy/eV  volume/Å³  force/(eV/Å)  pressure/GPa  cycles
   1   -108.4646     74.797        0.0744         -1.67      10
   2  -108.47809     73.308        0.0851        -0.978      11
   3  -108.48558      70.81        0.0143         0.342      12
   4    -108.486     71.286        0.0016          0.03      10

VASP's OSZICAR for HgF, on the final 7×7×4 k-mesh:
       N       E                     dE             d eps       ncg     rms          rms(c)
DAV:   1    -0.108519941760E+03   -0.10852E+03   -0.79383E-01  6920   0.105E+01    0.176E+00
DAV:   2    -0.108484002521E+03    0.35939E-01   -0.14795E-01  7736   0.744E+00    0.866E-01
DAV:   3    -0.108484261017E+03   -0.25850E-03   -0.14819E-02  7104   0.134E+00    0.515E-01
DAV:   4    -0.108483996002E+03    0.26502E-03   -0.14507E-03  7744   0.694E-01    0.126E-01
DAV:   5    -0.108483915807E+03    0.80195E-04   -0.43724E-04  7800   0.379E-01    0.501E-02
DAV:   6    -0.108483914711E+03    0.10961E-05   -0.49321E-05  7240   0.110E-01    0.201E-02
DAV:   7    -0.108483913547E+03    0.11648E-05   -0.28702E-06  4904   0.227E-02
   1 F= -.10848391E+03 E0= -.10848391E+03  d E =-.224150E-13

XeF3, as DFT relaxed it:
P21/c; a 6.305, b 7.263, c 6.189, α 90.0, β 92.5, γ 90.0
Xe 2a 0.000 0.500 0.500
Xe 2d 0.500 0.500 0.000
F 4e 0.824 0.190 0.836
F 4e 0.211 0.098 0.526
F 4e 0.495 0.413 0.698
Xe has 2 or 4 F at 1.97–2.02 Å.

The relaxation of XeF3 on the coarser k-mesh, printed by the script:
step   energy/eV  volume/Å³  force/(eV/Å)  pressure/GPa  cycles
   1  -138.23113    308.864        0.2793        -1.436       9
   2    -138.263    302.724        0.2771         -1.25      10
   3   -138.3134    292.238        0.2061        -0.752      10
   4  -138.33948    282.158        0.1472        -0.067      11
   5  -138.34893    282.301         0.069         0.091      10
   6  -138.35501    285.336        0.0596         0.047      10
   7  -138.35717    285.811         0.022        -0.154       9
   8  -138.35927    283.812         0.033        -0.004      10
   9  -138.35966    283.157        0.0066         0.003      10

VASP's OSZICAR for XeF3, on the final 4×4×3 k-mesh:
       N       E                     dE             d eps       ncg     rms          rms(c)
DAV:   1    -0.138412063859E+03   -0.13841E+03   -0.18331E+00  3944   0.129E+01    0.136E+00
DAV:   2    -0.138360691951E+03    0.51372E-01   -0.24045E-01  4800   0.434E+00    0.612E-01
DAV:   3    -0.138359514914E+03    0.11770E-02   -0.39361E-02  5080   0.101E+00    0.381E-01
DAV:   4    -0.138359924097E+03   -0.40918E-03   -0.81333E-03  4816   0.102E+00    0.146E-01
DAV:   5    -0.138359592468E+03    0.33163E-03   -0.10781E-03  5080   0.325E-01    0.321E-02
DAV:   6    -0.138359639493E+03   -0.47025E-04   -0.27588E-04  4296   0.906E-02    0.194E-02
DAV:   7    -0.138359650488E+03   -0.10995E-04   -0.88237E-06  2768   0.275E-02    0.711E-03
DAV:   8    -0.138359651481E+03   -0.99236E-06   -0.42761E-06  2520   0.187E-02
   1 F= -.13835965E+03 E0= -.13835965E+03  d E =-.339097E-29

Xe, as DFT relaxed it:
Fm-3m; a 6.132, b 6.132, c 6.132, α 90.0, β 90.0, γ 90.0
Xe 4a 0.000 0.000 0.000
Xe has 12 neighbours at 4.34 Å.

The relaxation of Xe on the coarser k-mesh, printed by the script:
step  energy/eV  volume/Å³  force/(eV/Å)  pressure/GPa  cycles
   1  -23.40695     68.429             0        -0.374       8
   2  -23.41008     67.069             0        -0.356      10
   3  -23.42005     54.185             0          0.32       9
   4  -23.42239     59.394             0        -0.106      10
   5  -23.42321     58.222             0        -0.038      10
   6   -23.4232      56.96             0         0.053      10
   7  -23.42334     57.633             0         0.003      11

VASP's OSZICAR for Xe, on the final 9×9×9 k-mesh:
       N       E                     dE             d eps       ncg     rms          rms(c)
DAV:   1    -0.234237552397E+02   -0.23424E+02   -0.12434E-01  4080   0.118E+00    0.429E-01
DAV:   2    -0.234233705867E+02    0.38465E-03   -0.31033E-03  5272   0.168E-01    0.270E-01
DAV:   3    -0.234233450638E+02    0.25523E-04   -0.10988E-03  5536   0.832E-02    0.234E-02
DAV:   4    -0.234233386239E+02    0.64399E-05   -0.79077E-05  4736   0.243E-02    0.308E-02
DAV:   5    -0.234233411060E+02   -0.24821E-05   -0.71716E-06  5096   0.958E-03    0.337E-03
DAV:   6    -0.234233408427E+02    0.26336E-06   -0.99732E-08  4840   0.121E-03
   1 F= -.23423341E+02 E0= -.23423341E+02  d E =-.183393E-10

The lowest states of the two searches for HgF2, in the potential:
group   atoms  Å³/atom  meV/atom
Fm-3m       3    13.71       0.0
Fm-3m       3    13.71       0.0
Pnma       12    12.50       7.2
Pnma       12    12.50       7.2
Pbca       24    14.04      10.0
Pbca       24    14.07      10.1
Pca21      12    14.12      11.8
Pca21      12    14.11      11.8
Pnma       48    12.53      11.9
P-421m     24    13.70      13.5
P-421m     24    13.69      13.5
Cc         48    13.87      13.7

The lowest of them:
Fm-3m; a 5.479, b 5.479, c 5.479, α 90.0, β 90.0, γ 90.0
Hg 4a 0.000 0.000 0.000
F 8c 0.250 0.750 0.750
Hg has 8 F at 2.37 Å.

The lowest states of the two searches for XeF2, in the potential:
group   atoms  Å³/atom  meV/atom
I4/mmm      3    20.39       0.0
I4/mmm      3    20.39       0.0
P1         48    20.66       7.2
P-1        15    20.79       8.3
P1         15    21.20       9.8
P1         15    21.18       9.9
P-1        12    20.89      10.3
P-1         9    20.82      11.0
P1         48    20.85      11.4
P-1        18    20.84      11.9
P1         15    21.41      13.4
P-1         9    21.06      13.6

The lowest of them:
I4/mmm; a 4.190, b 4.190, c 6.968, α 90.0, β 90.0, γ 90.0
Xe 2a 0.000 0.000 0.000
F 4e 0.500 0.500 0.787
Xe has 2 F at 2.00 Å.

The lowest states of the two searches for HgXeF6, in the potential:
group  atoms  Å³/atom  meV/atom
P-1       32    15.75       0.0
P-1       32    16.18       0.2
P1        32    16.22       0.7
P1        32    16.32       3.1
P1        32    16.44       4.6
P21/c     16    15.58       7.6
P21/c     16    15.56       7.6
P-1       32    15.80       8.2
Pc        16    15.89       8.6
Cmcm      16    16.44      10.4
P-1       16    16.43      10.4
P-1       16    16.14      12.4

The lowest of them:
P-1; a 5.752, b 7.156, c 12.832, α 103.5, β 100.7, γ 90.2
Hg 2i 0.272 0.146 0.550
Hg 2i 0.272 0.647 0.555
Xe 2i 0.809 0.567 0.152
Xe 2i 0.292 0.081 0.164
F 2i 0.481 0.590 0.414
F 2i 0.472 0.083 0.407
F 2i 0.948 0.584 0.407
F 2i 0.328 0.221 0.754
F 2i 0.512 0.551 0.905
F 2i 0.950 0.363 0.059
F 2i 0.122 0.688 0.212
F 2i 0.947 0.092 0.414
F 2i 0.843 0.717 0.740
F 2i 0.027 0.033 0.898
F 2i 0.429 0.880 0.065
F 2i 0.608 0.205 0.229
Hg has 7 F at 2.25–2.68 Å; Xe has 4 F at 1.93–1.97 Å.

The lowest states of the two searches for HgXe2F8, in the potential:
group  atoms  Å³/atom  meV/atom
P1        44    17.08       0.0
P21       22    17.93       3.0
P1        22    19.05       3.4
P1        44    17.17       3.5
P21       22    17.39       3.9
P-1       22    17.25       4.1
P1        22    18.93       4.5
P-1       44    17.48       4.6
P1        44    17.21       4.6
P-1       44    17.38       4.8
P1        22    18.98       4.8
P21       22    19.16       5.1

The lowest of them:
P1; a 7.772, b 8.321, c 12.192, α 99.8, β 104.4, γ 90.1
Hg 0.489 0.082 0.832
Hg 0.012 0.671 0.164
Hg 0.458 0.591 0.823
Hg 0.042 0.174 0.176
Xe 0.503 0.921 0.512
Xe 0.002 0.162 0.489
Xe 0.526 0.915 0.160
Xe 0.975 0.334 0.838
Xe 0.505 0.416 0.515
Xe 0.996 0.662 0.480
Xe 0.524 0.412 0.153
Xe 0.976 0.836 0.843
F 0.819 0.507 0.879
F 0.131 0.166 0.791
F 0.372 0.769 0.208
F 0.680 0.594 0.249
F 0.589 0.728 0.058
F 0.468 0.097 0.265
F 0.821 0.970 0.747
F 0.914 0.199 0.941
F 0.144 0.989 0.095
F 0.408 0.926 0.914
F 0.573 0.241 0.754
F 0.928 0.869 0.242
F 0.186 0.141 0.399
F 0.824 0.182 0.583
F 0.677 0.893 0.415
F 0.325 0.953 0.607
F 0.822 0.861 0.948
F 0.130 0.806 0.738
F 0.367 0.232 0.056
F 0.680 0.067 0.117
F 0.679 0.386 0.048
F 0.371 0.435 0.259
F 0.031 0.463 0.732
F 0.132 0.703 0.939
F 0.092 0.473 0.083
F 0.357 0.445 0.903
F 0.564 0.728 0.739
F 0.936 0.352 0.260
F 0.176 0.651 0.386
F 0.820 0.677 0.575
F 0.684 0.385 0.423
F 0.317 0.444 0.604
Hg has 2 F at 1.95–1.96 Å; Xe has 2 or 4 F at 1.94–2.01 Å.

The lowest states of the two searches for HgXe2F10, in the potential:
group  atoms  Å³/atom  meV/atom
C2/c      26    15.84       0.0
P-1       39    16.34       1.9
C2/m      26    15.50       1.9
P-1       52    16.29       2.3
P-1       26    16.18       2.3
P-1       26    16.18       2.3
P-1       26    16.26       2.6
P-1       26    16.22       2.8
P-1       26    16.22       2.8
P-1       39    16.17       2.9
P1        26    16.34       5.0
P-1       26    16.45       5.9

The lowest of them:
C2/c; a 21.435, b 5.419, c 7.180, α 90.0, β 99.0, γ 90.0
Hg 4e 0.000 0.617 0.250
Xe 8f 0.345 0.255 0.805
F 8f 0.241 0.658 0.678
F 8f 0.057 0.377 0.560
F 8f 0.432 0.356 0.792
F 8f 0.177 0.766 0.968
F 8f 0.366 0.243 0.080
Hg has 2 F at 1.97 Å; Xe has 4 F at 1.94–1.96 Å.

The lowest states of the two searches for HgXeF8, in the potential:
group  atoms  Å³/atom  meV/atom
P1        40    14.73       0.0
P1        40    14.71       0.0
P21       20    14.69       0.1
P1        20    14.70       0.1
P1        20    14.84       1.8
P1        20    14.85       1.8
P21       20    15.01       4.6
P21       20    15.01       4.6
P21       40    14.89       5.8
P21       40    14.90       5.8
P1        20    15.33       8.5
P1        20    15.33       8.5

The lowest of them:
P1; a 4.961, b 10.346, c 11.475, α 90.0, β 89.8, γ 90.0
Hg 0.774 0.362 0.410
Hg 0.273 0.113 0.564
Hg 0.778 0.863 0.415
Hg 0.277 0.612 0.559
Xe 0.785 0.357 0.786
Xe 0.292 0.119 0.187
Xe 0.757 0.870 0.789
Xe 0.262 0.605 0.185
F 0.991 0.204 0.813
F 0.565 0.008 0.263
F 0.982 0.204 0.267
F 0.590 0.486 0.569
F 0.550 0.022 0.816
F 0.062 0.468 0.711
F 0.492 0.059 0.062
F 0.962 0.243 0.576
F 0.055 0.453 0.158
F 0.497 0.272 0.161
F 0.983 0.417 0.912
F 0.478 0.271 0.706
F 0.463 0.232 0.398
F 0.092 0.183 0.063
F 0.089 0.489 0.393
F 0.583 0.293 0.910
F 0.965 0.722 0.816
F 0.571 0.521 0.265
F 0.989 0.718 0.261
F 0.588 0.986 0.581
F 0.578 0.506 0.812
F 0.067 0.954 0.709
F 0.463 0.541 0.061
F 0.959 0.736 0.574
F 0.085 0.970 0.161
F 0.470 0.753 0.158
F 0.956 0.934 0.913
F 0.485 0.758 0.712
F 0.461 0.739 0.400
F 0.064 0.666 0.059
F 0.091 0.990 0.405
F 0.556 0.809 0.914
Hg has 3 or 4 F at 2.03–2.46 Å; Xe has 6 F at 1.86–1.99 Å.

The lowest states of the two searches for HgXeF2, in the potential:
group  atoms  Å³/atom  meV/atom
P1        32    27.30       0.0
P1        32    27.30       0.0
P1        32    27.04       0.0
P1        32    27.52       0.1
P-1       32    27.53       0.1
P1        24    26.76       1.0
P1        32    27.78       1.3
P1        32    27.50       1.4
Cm        24    26.76       1.4
P1        32    27.39       2.1
P-1       16    26.91       4.7
Pm        16    26.89       4.7

The lowest of them:
P1; a 6.867, b 7.409, c 17.510, α 83.8, β 80.6, γ 90.0
Hg 0.930 0.413 0.897
Hg 0.966 0.112 0.096
Hg 0.430 0.153 0.897
Hg 0.466 0.353 0.096
Hg 0.929 0.913 0.897
Hg 0.964 0.612 0.097
Hg 0.430 0.653 0.897
Hg 0.464 0.852 0.098
Xe 0.077 0.399 0.687
Xe 0.235 0.998 0.300
Xe 0.629 0.294 0.558
Xe 0.736 0.363 0.300
Xe 0.129 0.938 0.558
Xe 0.182 0.471 0.428
Xe 0.576 0.769 0.687
Xe 0.682 0.825 0.428
F 0.330 0.069 0.046
F 0.100 0.303 0.146
F 0.565 0.344 0.948
F 0.798 0.128 0.845
F 0.831 0.422 0.046
F 0.600 0.136 0.147
F 0.063 0.195 0.949
F 0.302 0.461 0.846
F 0.331 0.571 0.046
F 0.091 0.802 0.150
F 0.563 0.846 0.948
F 0.802 0.631 0.846
F 0.830 0.919 0.046
F 0.591 0.636 0.150
F 0.065 0.696 0.948
F 0.298 0.965 0.845
Hg has 2 F at 2.03–2.06 Å.

The lowest states of the two searches for HgXe2F4, in the potential:
group  atoms  Å³/atom  meV/atom
Cc        28    24.23       0.0
P-1       14    22.63       1.5
Cc        28    24.27       2.1
P1        56    24.33       2.5
P1        28    24.70       2.8
P1        56    24.63       4.2
P1        56    24.52       4.9
P1        28    23.38       5.4
P1        42    23.43       5.5
P1        28    23.39       5.5
P1        42    23.76       5.6
P1        42    23.40       5.8

The lowest of them:
P1; a 6.470, b 6.551, c 16.613, α 78.7, β 79.6, γ 90.0
Hg 0.594 0.929 0.231
Hg 0.235 0.581 0.926
Hg 0.093 0.429 0.231
Hg 0.735 0.081 0.926
Xe 0.805 0.655 0.776
Xe 0.015 0.844 0.399
Xe 0.433 0.759 0.574
Xe 0.164 0.005 0.079
Xe 0.305 0.155 0.776
Xe 0.514 0.346 0.399
Xe 0.932 0.255 0.574
Xe 0.664 0.505 0.079
F 0.471 0.970 0.079
F 0.017 0.366 0.927
F 0.384 0.147 0.231
F 0.779 0.959 0.774
F 0.278 0.853 0.774
F 0.803 0.711 0.231
F 0.357 0.470 0.079
F 0.453 0.795 0.927
F 0.971 0.539 0.079
F 0.953 0.866 0.927
F 0.884 0.211 0.232
F 0.333 0.459 0.774
F 0.833 0.353 0.774
F 0.302 0.647 0.231
F 0.857 0.040 0.079
F 0.517 0.295 0.927
Hg has 2 F at 1.97–1.99 Å; Xe has 0 or 2 F at 1.99–2.00 Å.
